# A shear to the peak of the stress for InCl3: In4TeCl16

Its self-consistent runs, the preliminary ones and those for corrections included. Energies and band edges depend on the cutoff and k-points, and different programs and functionals share no zero. A gap that is reported also takes in k-points off these meshes
| Program | Functional | Cutoff (eV) | Cell | Å³/atom | k-points | Energy (eV) | Band edges on its mesh (eV) | Pressure (GPa) | Largest force (eV/Å) |
| --- | --- | --- | --- | --- | --- | --- | --- | --- | --- |
| Our DFT code | r2scan+rvv10 | 500 | In2Cl6 | 26.292 | 17 | −17728.29404 | 1.7849 5.8725 | −0.000 | 0.0004 |
| Our DFT code | r2scan+rvv10 | 500 | In2Cl6 | 26.292 | 63 | −17728.29419 | 1.7849 5.8724 | −0.001 | 0.0004 |
| Our DFT code | r2scan+rvv10 | 500 | In2Cl6 | 26.292 | 51 | −17728.29356 | 1.7625 5.8732 | 0.006 | 0.0015 |
| Our DFT code | r2scan+rvv10 | 500 | In2Cl6 | 26.555 | 51 | −17728.29093 | 1.6585 5.7381 | −0.217 | 0.0019 |
| Our DFT code | r2scan+rvv10 | 500 | In2Cl6 | 26.555 | 51 | −17728.29055 | 1.6509 5.7388 | −0.213 | 0.0019 |
| Our DFT code | r2scan+rvv10 | 500 | In2Cl6 | 26.555 | 51 | −17728.29228 | 1.6388 5.7742 | −0.097 | 0.0013 |
| Our DFT code | r2scan+rvv10 | 500 | In2Cl6 | 26.292 | 51 | −17728.29273 | 1.7558 5.8736 | 0.008 | 0.0009 |
| Our DFT code | r2scan+rvv10 | 500 | In2Cl6 | 26.292 | 51 | −17728.29322 | 1.7560 5.8736 | 0.008 | 0.0011 |
| Our DFT code | r2scan+rvv10 | 500 | In2Cl6 | 26.307 | 51 | −17728.29357 | 1.7558 5.8676 | −0.002 | 0.0005 |
| Our DFT code | r2scan+rvv10 | 500 | In2Cl6 | 26.305 | 51 | −17728.29358 | 1.7572 5.8683 | −0.002 | 0.0012 |
| Our DFT code | r2scan+rvv10 | 500 | In2Cl6 | 26.340 | 51 | −17728.28384 | 1.7299 5.8614 | 0.043 | 0.0003 |
| Our DFT code | r2scan+rvv10 | 500 | In2Cl6 | 26.490 | 51 | −17728.28386 | 1.6597 5.8023 | −0.026 | 0.0007 |
| Our DFT code | r2scan+rvv10 | 500 | In2Cl6 | 26.435 | 51 | −17728.28406 | 1.6843 5.8259 | 0.006 | 0.0018 |
| Our DFT code | r2scan+rvv10 | 500 | In2Cl6 | 26.442 | 51 | −17728.28406 | 1.6813 5.8228 | 0.004 | 0.0022 |
| Our DFT code | r2scan+rvv10 | 500 | In2Cl6 | 26.464 | 51 | −17728.28406 | 1.6722 5.8127 | −0.015 | 0.0007 |
| Our DFT code | r2scan+rvv10 | 500 | In2Cl6 | 26.447 | 51 | −17728.28407 | 1.6794 5.8200 | −0.004 | 0.0005 |
| Our DFT code | r2scan+rvv10 | 500 | In2Cl6 | 26.441 | 51 | −17728.28407 | 1.6825 5.8225 | −0.004 | 0.0014 |
| Our DFT code | r2scan+rvv10 | 500 | In2Cl6 | 26.415 | 51 | −17728.28405 | 1.6942 5.8340 | 0.015 | 0.0003 |
| Our DFT code | r2scan+rvv10 | 500 | In2Cl6 | 26.435 | 51 | −17728.28406 | 1.6850 5.8255 | 0.004 | 0.0002 |
| Our DFT code | r2scan+rvv10 | 500 | In2Cl6 | 26.608 | 51 | −17728.25469 | 1.6559 5.7752 | 0.093 | 0.0020 |
| Our DFT code | r2scan+rvv10 | 500 | In2Cl6 | 26.833 | 51 | −17728.25590 | 1.5476 5.6885 | −0.008 | 0.0010 |
| Our DFT code | r2scan+rvv10 | 500 | In2Cl6 | 26.850 | 51 | −17728.25593 | 1.5371 5.6851 | −0.004 | 0.0002 |
| Our DFT code | r2scan+rvv10 | 500 | In2Cl6 | 26.849 | 51 | −17728.25592 | 1.5369 5.6865 | −0.000 | 0.0012 |
| Our DFT code | r2scan+rvv10 | 500 | In2Cl6 | 27.262 | 51 | −17728.22061 | 1.3983 5.5542 | 0.047 | 0.0018 |
| Our DFT code | r2scan+rvv10 | 500 | In2Cl6 | 27.378 | 51 | −17728.22230 | 1.3336 5.5176 | 0.021 | 0.0017 |
| Our DFT code | r2scan+rvv10 | 500 | In2Cl6 | 27.455 | 51 | −17728.22392 | 1.2840 5.4942 | 0.001 | 0.0001 |
| Our DFT code | r2scan+rvv10 | 500 | In2Cl6 | 27.511 | 51 | −17728.22543 | 1.2424 5.4774 | −0.016 | 0.0002 |
| Our DFT code | r2scan+rvv10 | 500 | In2Cl6 | 27.554 | 51 | −17728.22696 | 1.2123 5.4638 | −0.033 | 0.0002 |
| Our DFT code | r2scan+rvv10 | 500 | In2Cl6 | 27.584 | 51 | −17728.22886 | 1.2002 5.4536 | −0.055 | 0.0021 |
| Our DFT code | r2scan+rvv10 | 500 | In2Cl6 | 27.591 | 51 | −17728.23140 | 1.1988 5.4509 | −0.069 | 0.0016 |
| Our DFT code | r2scan+rvv10 | 500 | In2Cl6 | 27.580 | 51 | −17728.23492 | 1.2032 5.4516 | −0.092 | 0.0005 |
| Our DFT code | r2scan+rvv10 | 500 | In2Cl6 | 27.530 | 51 | −17728.23918 | 1.2234 5.4651 | −0.106 | 0.0010 |
| Our DFT code | r2scan+rvv10 | 500 | In2Cl6 | 27.442 | 51 | −17728.24469 | 1.2601 5.4900 | −0.117 | 0.0021 |
| Our DFT code | r2scan+rvv10 | 500 | In2Cl6 | 27.294 | 51 | −17728.25159 | 1.3222 5.5327 | −0.125 | 0.0013 |
| Our DFT code | r2scan+rvv10 | 500 | In2Cl6 | 27.016 | 51 | −17728.25961 | 1.4396 5.6173 | −0.109 | 0.0011 |
| Our DFT code | r2scan+rvv10 | 500 | In2Cl6 | 26.656 | 51 | −17728.26504 | 1.5978 5.7268 | −0.078 | 0.0010 |
